# Phonons of Y3Po2 in DFT: Y2Ta2Po

Calculated with VASP (r²SCAN+rVV10) and phonopy.

## The displacements

| Run | Atom | Displacement (Å) | Energy above the undisplaced cell (meV) | Restoring force over displacement (eV/Å²) | Electronic steps |
| --- | --- | --- | --- | --- | --- |
| 1 | Y 1 | 0.0000 0.0146 0.0137 | 1.15 | 6.329 | 11 |
| 2 | Y 1 | 0.0200 0.0000 0.0000 | 1.82 | 4.845 | 11 |
| 3 | Y 13 | 0.0000 0.0146 0.0137 | 1.12 | 6.353 | 19 |
| 4 | Y 13 | 0.0200 0.0000 0.0000 | 2.62 | 6.819 | 11 |
| 5 | Y 25 | 0.0000 0.0146 0.0137 | 1.30 | 4.587 | 20 |
| 6 | Y 25 | 0.0200 0.0000 0.0000 | 1.56 | 5.434 | 20 |
| 7 | Po 37 | 0.0000 0.0146 0.0137 | 1.64 | 6.605 | 20 |
| 8 | Po 37 | 0.0200 0.0000 0.0000 | 0.98 | 6.757 | 22 |
| 9 | Po 49 | 0.0000 0.0146 0.0137 | 1.51 | 6.009 | 19 |
| 10 | Po 49 | 0.0200 0.0000 0.0000 | 1.39 | 6.316 | 19 |
| 11 | Y 1 | 0.0000 −0.0146 −0.0137 | 1.40 | 6.339 | 33 |
| 12 | Y 1 | −0.0200 0.0000 0.0000 | 0.18 | 5.116 | 11 |
| 13 | Y 13 | 0.0000 −0.0146 −0.0137 | 1.39 | 6.141 | 11 |
| 14 | Y 13 | −0.0200 0.0000 0.0000 | 0.13 | 6.844 | 21 |
| 15 | Y 25 | 0.0000 −0.0146 −0.0137 | 0.56 | 4.593 | 19 |
| 16 | Y 25 | −0.0200 0.0000 0.0000 | 0.70 | 5.714 | 19 |
| 17 | Po 37 | 0.0000 −0.0146 −0.0137 | 0.88 | 5.957 | 24 |
| 18 | Po 37 | −0.0200 0.0000 0.0000 | 1.79 | 6.762 | 24 |
| 19 | Po 49 | 0.0000 −0.0146 −0.0137 | 0.94 | 6.131 | 20 |
| 20 | Po 49 | −0.0200 0.0000 0.0000 | 1.29 | 6.974 | 20 |

## The run that the report quotes

```
DAV:  14    -0.219262532282E+04   -0.33634E-04   -0.69457E-04 13928   0.795E-02    0.652E-01
DAV:  15    -0.219262525174E+04    0.71083E-04   -0.89539E-05 14832   0.377E-02    0.584E-01
DAV:  16    -0.219262517273E+04    0.79007E-04   -0.48419E-05 11104   0.193E-02    0.555E-01
DAV:  17    -0.219262490220E+04    0.27053E-03   -0.49236E-04 13496   0.925E-02    0.245E-01
DAV:  18    -0.219262488772E+04    0.14479E-04   -0.28302E-04 14152   0.502E-02    0.120E-01
DAV:  19    -0.219262488942E+04   -0.16947E-05   -0.48539E-05 12688   0.215E-02    0.127E-01
DAV:  20    -0.219262488797E+04    0.14453E-05   -0.49635E-06  7232   0.933E-03
   1 F= -.21926249E+04 E0= -.21925749E+04  d E =-.100003E+00
```

```
  FREE ENERGIE OF THE ION-ELECTRON SYSTEM (eV)
  ---------------------------------------------------
  free  energy   TOTEN  =     -2192.62488797 eV

  energy  without entropy=    -2192.52488516  energy(sigma->0) =    -2192.57488656
 POSITION                                       TOTAL-FORCE (eV/Angst)
 -----------------------------------------------------------------------------------
      0.47906      1.04947      7.35777        -0.053906     -0.019306      0.023052
      0.47906      5.24737      7.35777        -0.053906      0.019306      0.023052
      0.47906      9.44527      7.35777        -0.036171      0.000000      0.009376
      6.60849      1.04947     10.40103        -0.034493     -0.000186     -0.009084
      6.60849      5.24737     10.40103        -0.034493      0.000186     -0.009084
      6.60849      9.44527     10.40103        -0.035615      0.000000     -0.008971
     11.77979      3.14842      4.48143         0.007116      0.000000     -0.023380
     11.77979      7.34632      4.48143         0.034219      0.002630     -0.009988
     11.77979     11.54422      4.48143         0.034219     -0.002630     -0.009988
      5.65036      3.14842      1.43817         0.035135      0.000000      0.008191
      5.65036      7.34632      1.43817         0.035598     -0.000149      0.008699
      5.65036     11.54422      1.43817         0.035598      0.000149      0.008699
      1.49086      3.14842      0.87269        -0.053032      0.000000      0.002655
      1.49086      7.34632      0.87269        -0.052891      0.000205      0.002031
      1.49086     11.54422      0.87269        -0.052891     -0.000205      0.002031
      7.62028      3.14842      5.04691        -0.053288      0.000000     -0.002779
      7.62028      7.34632      5.04691        -0.054094     -0.000156     -0.002402
      7.62028     11.54422      5.04691        -0.054094      0.000156     -0.002402
     10.76799      1.04947     10.96651         0.050816     -0.000218     -0.006080
     10.76799      5.24737     10.96651         0.050816      0.000218     -0.006080
     10.76799      9.44527     10.96651         0.052395      0.000000     -0.004326
      4.63856      1.04947      6.79229         0.024618      0.024238     -0.003030
      4.63856      5.24737      6.79229         0.024618     -0.024238     -0.003030
      4.63856      9.44527      6.79229         0.052079      0.000000      0.002773
      2.46953      1.04947      3.54547        -0.015525      0.003500     -0.024759
      2.46953      5.24737      3.54547        -0.015525     -0.003500     -0.024759
      2.46953      9.44527      3.54547        -0.015469      0.000000     -0.025642
      8.59896      1.04947      2.37413        -0.016489      0.000772      0.026560
      8.59896      5.24737      2.37413        -0.016489     -0.000772      0.026560
      8.59896      9.44527      2.37413        -0.015590      0.000000      0.025963
      9.78932      3.14842      8.29373         0.015941      0.000000      0.030009
      9.78932      7.34632      8.29373         0.017486     -0.001159      0.028377
      9.78932     11.54422      8.29373         0.017486      0.001159      0.028377
      3.65989      3.14842      9.46507         0.014275      0.000000     -0.028815
      3.65989      7.34632      9.46507         0.016815     -0.001661     -0.027088
      3.65989     11.54422      9.46507         0.016815      0.001661     -0.027088
     11.76468      1.04947      2.09445         0.013654      0.000440     -0.019017
     11.76468      5.24737      2.09445         0.013654     -0.000440     -0.019017
     11.76468      9.44527      2.09445         0.013272      0.000000     -0.022402
      5.63526      1.04947      3.82515         0.010777      0.000577      0.022217
      5.63526      5.24737      3.82515         0.010777     -0.000577      0.022217
      5.63526      9.44527      3.82515         0.014242      0.000000      0.022050
      0.49417      3.14842      9.74475        -0.015552      0.000000      0.022039
      0.49417      7.34632      9.74475        -0.013614      0.000170      0.021239
      0.49417     11.54422      9.74475        -0.013614     -0.000170      0.021239
      6.62359      3.14842      8.01405        -0.016346      0.000000     -0.022308
      6.62359      7.34632      8.01405        -0.013665     -0.001186     -0.021419
      6.62359     11.54422      8.01405        -0.013665      0.001186     -0.021419
      2.42782      3.14842      6.00883         0.127897      0.000000     -0.020690
      2.44782      7.34632      6.00883        -0.005037     -0.000655     -0.017796
      2.44782     11.54422      6.00883        -0.005037      0.000655     -0.017796
      8.57725      3.14842     11.74997        -0.005187      0.000000      0.017079
      8.57725      7.34632     11.74997        -0.004916     -0.000302      0.017662
      8.57725     11.54422     11.74997        -0.004916      0.000302      0.017662
      9.81103      1.04947      5.83037         0.006705      0.000607      0.018395
      9.81103      5.24737      5.83037         0.006705     -0.000607      0.018395
      9.81103      9.44527      5.83037         0.004425      0.000000      0.018445
      3.68160      1.04947      0.08923         0.006530     -0.000212     -0.018090
      3.68160      5.24737      0.08923         0.006530      0.000212     -0.018090
      3.68160      9.44527      0.08923         0.004299      0.000000     -0.018232
 -----------------------------------------------------------------------------------
    total drift:                               -0.006793      0.000000     -0.002933
```

## Frequencies at the wave vectors that the supercell holds, in THz

(−0.333, 0.000, 0.000): 1.41 1.42 1.46 1.59 1.60 1.68 1.73 1.79 1.84 1.85 1.90 2.00 2.02 2.12 2.17 2.27 2.37 2.40 2.47 2.52 2.55 2.59 2.73 2.85 3.04 3.27 3.40 3.44 3.50 3.52 3.68 3.77 3.81 3.90 3.92 3.95 4.06 4.08 4.10 4.12 4.19 4.25 4.27 4.32 4.43 4.44 4.44 4.54 4.62 4.62 4.63 4.74 4.75 4.76 4.77 4.80 4.92 4.98 5.00 5.07
